# Optical properties: KLuBr4, polymorph S4

The nominal charges in KLuBr4 are K +1, Lu +3 and Br -1.

Optical properties of KLuBr4 in polymorph S4
Structure: S4 (P-1), 48 atoms
Method: independent electrons in r²SCAN+rVV10, shifted by 0.79 eV to HSE06's gap
Left out: excitons, local fields (not in the ±; a field response has them), transitions that need a phonon, spin–orbit coupling in the spectrum, bands over 25 eV up
Not converged: absorption just above the edge, and so its onset


VASP, diagonal of the static dielectric tensor before the shift (principal values and birefringence use the whole tensor)
     E(ev)        X           Y           Z
    0.000000    3.389678    3.371223    3.427115

VASP, HSE06's levels at the band edges (eV)
 k-point     1 :       0.0000    0.0000    0.0000
  band No.  band energies     occupation
    247      -1.2707      2.00000
    248      -1.2128      2.00000
    249       4.5142      0.00000
    250       4.5509      0.00000
 k-point     2 :       0.5000    0.0000    0.0000
  band No.  band energies     occupation
    247      -1.3632      2.00000
    248      -1.3568      2.00000
    249       4.2202      0.00000
    250       4.2389      0.00000

Direct transitions in r²SCAN+rVV10, with oscillator strengths f along x, y, z
lowest: 4.764 eV at (0.5, 0.5, 0.5), (Br p 97%) → (Lu d 79% and Br p 10%), f = 0.0000, 0.0000, 0.0000
lowest with f ≥ 0.05: 5.025 eV at Γ, (Br p 95%) → (Lu d 80%), f = 0.2677, 0.0015, 0.0002

First and highest prominent peaks of the mean ε₂ below 16 eV
6.68 eV: 4.51, Br p → Lu d 76% and Br p → Br p 8%
9.26 eV: 4.86, Br p → Lu d 34% and Br p → Br p 12%

Highest prominent peak of the loss function below 25 eV
18.6 eV: 1.26
at the end of that range it is higher, 2.14, so that peak isn't the main loss
the last 2 eV aren't reliable (no local fields, and the bands are running out)

Colour of daylight after 10 µm (CIELAB)
after the shift: L* 100, a* 0, b* 0
with no shift: L* 100, a* 0, b* 0

Values (± is the change between k-meshes, and at least the last digit)
Gap in r²SCAN+rVV10 (eV): 4.65
Gap in HSE06 (eV): 5.43 ± 0.01
Least direct gap after the shift (eV): 5.55 ± 0.01
Gap in HSE06 with r²SCAN's spin–orbit change (eV): 5.31 ± 0.01
Mean electronic permittivity after the shift: 3.20 ± 0.01
Most that the missing bands could add to it, by the sum rule: 0.19
Mean permittivity with no shift: 3.40
Mean index at 589 nm: 1.824 ± 0.002
Birefringence at 589 nm without local fields: 0.017 ± 0.002
Abbe number: 32 ± 1
Energy at which absorption first reaches 1 per µm (eV): 5.60 ± 0.01
Absorption 0.5 eV above the least direct gap (1/µm): 26.1 ± 3.8
Exciton's radius in the hydrogen model (Å): 1.4 (under the model's least radius, 8; binding: no value)

Wall time and hardware
Rough PBE steps, only to start the orbitals (for the spectrum), in VASP at 600 eV, 48 atoms of S4 (P-1), 12 k-points, 300 bands: 787 s on 60 CPU cores (Intel(R) Xeon(R) Processor)
r²SCAN+rVV10, self-consistent (for the spectrum), in VASP at 600 eV, 48 atoms of S4 (P-1), 12 k-points, 300 bands: 1116 s on 60 CPU cores (Intel(R) Xeon(R) Processor)
r²SCAN+rVV10, dielectric function at the held density (for the spectrum), in VASP at 600 eV, 48 atoms of S4 (P-1), 2 k-points, 720 bands: 246 s on 60 CPU cores (Intel(R) Xeon(R) Processor)
r²SCAN+rVV10, dielectric function at the held density (for the spectrum), in VASP at 600 eV, 48 atoms of S4 (P-1), 12 k-points, 720 bands: 1259 s on 60 CPU cores (Intel(R) Xeon(R) Processor)
r²SCAN+rVV10, dipoles at single k-points at the held density (for the spectrum), in VASP at 600 eV, 48 atoms of S4 (P-1), 3 k-points, 300 bands: 398 s on 60 CPU cores (Intel(R) Xeon(R) Processor)
Rough PBE steps, only to start the orbitals (for HSE06's gap), in VASP at 500 eV, 48 atoms of S4 (P-1), 2 k-points, 300 bands: 90 s on 60 CPU cores (Intel(R) Xeon(R) Processor)
r²SCAN, self-consistent (for HSE06's gap), in VASP at 500 eV, 48 atoms of S4 (P-1), 2 k-points, 300 bands: 144 s on 60 CPU cores (Intel(R) Xeon(R) Processor)
r²SCAN, continued with the band edges' points (for HSE06's gap), in VASP at 500 eV, 48 atoms of S4 (P-1), 2 k-points, 300 bands: 115 s on 60 CPU cores (Intel(R) Xeon(R) Processor)
HSE06, self-consistent from converged r²SCAN orbitals (for HSE06's gap), in VASP at 500 eV, 48 atoms of S4 (P-1), 2 k-points, 300 bands: 466 s on 60 CPU cores (Intel(R) Xeon(R) Processor)
Rough PBE steps, only to start the orbitals (for the error bar of HSE06's gap), in VASP at 500 eV, 48 atoms of S4 (P-1), 1 k-point, 300 bands: 68 s on 60 CPU cores (AMD EPYC)
r²SCAN, self-consistent (for the error bar of HSE06's gap), in VASP at 500 eV, 48 atoms of S4 (P-1), 1 k-point, 300 bands: 99 s on 60 CPU cores (AMD EPYC)
r²SCAN, continued with the band edges' points (for the error bar of HSE06's gap), in VASP at 500 eV, 48 atoms of S4 (P-1), 2 k-points, 300 bands: 197 s on 60 CPU cores (AMD EPYC)
HSE06, self-consistent from converged r²SCAN orbitals (for the error bar of HSE06's gap), in VASP at 500 eV, 48 atoms of S4 (P-1), 2 k-points, 300 bands: 520 s on 60 CPU cores (AMD EPYC)
Rough PBE steps, only to start the orbitals (for the spin–orbit change), in VASP at 500 eV, 48 atoms of S4 (P-1), 2 k-points, 300 bands: 98 s on 60 CPU cores (AMD EPYC)
r²SCAN, self-consistent (for the spin–orbit change), in VASP at 500 eV, 48 atoms of S4 (P-1), 2 k-points, 300 bands: 170 s on 60 CPU cores (AMD EPYC)
r²SCAN, continued with the band edges' points (for the spin–orbit change), in VASP at 500 eV, 48 atoms of S4 (P-1), 2 k-points, 300 bands: 130 s on 60 CPU cores (AMD EPYC)
Rough PBE steps, only to start the orbitals of spinors (for the spin–orbit change), in VASP at 500 eV, 48 atoms of S4 (P-1), 2 k-points, 585 bands: 309 s on 60 CPU cores (AMD EPYC)
r²SCAN with spin–orbit coupling, self-consistent (for the spin–orbit change), in VASP at 500 eV, 48 atoms of S4 (P-1), 2 k-points, 585 bands: 746 s on 60 CPU cores (AMD EPYC)
r²SCAN with spin–orbit coupling, continued with the band edges' points (for the spin–orbit change), in VASP at 500 eV, 48 atoms of S4 (P-1), 2 k-points, 585 bands: 556 s on 60 CPU cores (AMD EPYC)

Further known sources of error: the limited number of empty bands.
